# Charges and bonding: In2Ni3Si3, polymorph S33

Calculated with VASP (r²SCAN+rVV10 and r²SCAN).

The nominal charges in In2Ni3Si3 are In +3, Ni +2 and Si -4.

Charges and bonding of In2Ni3Si3 in polymorph S33
Structure: S33 (Pmc21), 16 atoms
Method: Bader basins of the density in r²SCAN with rVV10, by critic2

Bader charges (e) and basin volumes (Å³), as each element's mean (± is the change with lighter settings, and at least 0.01)
In: +0.18 ± 0.01, nominal charge +3, volume 23.6, sites from +0.12 to +0.24
Si: +0.40 ± 0.04, nominal charge -4, volume 12.9, sites from +0.14 to +0.55
Ni: -0.52 ± 0.03, nominal charge +2, volume 12.1, sites from -0.55 to -0.48
Nominal charges are assumed with the formula, for every polymorph alike, and need not be this structure's oxidation states

Hirshfeld charges (e), as each element's mean
In +0.08, Si +0.05, Ni -0.11

Least density on the line between neighbours (e/Å³), as a mean, with their mean distance and the ELF there
Si–Ni: 0.44 at 2.37 Å, ELF 0.55
Si–Si: 0.38 at 2.58 Å, ELF 0.69
Ni–Ni: 0.35 at 2.48 Å, ELF 0.25
In–Si: 0.24 at 2.91 Å, ELF 0.40
In–Ni: 0.21 at 2.89 Å, ELF 0.25
In–In: 0.15 at 3.27 Å, ELF 0.32
Only the outer shell of Si counts in this ELF, which raises it beside that element even where a bond is ionic. A high value there doesn't show covalent bonding.

Range of the smooth density's electrostatic energy at the nuclei, among each element's sites (eV; not core levels: no exchange, correlation or one-centre terms)
In 0.09, Si 0.18, Ni 0.34

Wall time and hardware
Rough PBE steps, only to start the orbitals (for the charges), in VASP at 600 eV, 16 atoms of S33 (Pmc21), 40 k-points, 108 bands: 229 s on 16 CPU cores (Intel(R) Xeon(R) Processor)
r²SCAN+rVV10, self-consistent (for the charges), in VASP at 600 eV, 16 atoms of S33 (Pmc21), 40 k-points, 108 bands: 426 s on 16 CPU cores (Intel(R) Xeon(R) Processor)
r²SCAN+rVV10, ELF of converged orbitals (for the charges), in VASP at 600 eV, 16 atoms of S33 (Pmc21), 40 k-points, 108 bands: 8 s on 16 CPU cores (Intel(R) Xeon(R) Processor)
Rough PBE steps, only to start the orbitals (for the charges' error bars), in VASP at 500 eV, 16 atoms of S33 (Pmc21), 24 k-points, 107 bands: 82 s on 16 CPU cores (AMD EPYC)
r²SCAN, self-consistent (for the charges' error bars), in VASP at 500 eV, 16 atoms of S33 (Pmc21), 24 k-points, 107 bands: 159 s on 16 CPU cores (AMD EPYC)
Bader basins in critic2, 16 atoms of S33 (Pmc21), grid 64×80×240: 2.5 s with 16 CPU threads (Intel(R) Xeon(R) Processor)
Hirshfeld charges in critic2, 16 atoms of S33 (Pmc21), grid 64×80×240: 12.2 s with 16 CPU threads (Intel(R) Xeon(R) Processor)
